# Phonons of MgF2 in DFT: Mg5Zn4O2F14

Calculated with VASP (r²SCAN+rVV10) and phonopy.

## The displacements

| Run | Atom | Displacement (Å) | Energy above the undisplaced cell (meV) | Restoring force over displacement (eV/Å²) | Electronic steps |
| --- | --- | --- | --- | --- | --- |
| 1 | F 1 | 0.0167 0.0000 0.0110 | 1.16 | 8.391 | 8 |
| 2 | Mg 65 | 0.0167 0.0000 0.0110 | 2.05 | 12.952 | 8 |
| 3 | F 1 | −0.0167 0.0000 −0.0110 | 1.17 | 8.584 | 8 |
| 4 | Mg 65 | −0.0167 0.0000 −0.0110 | 2.05 | 12.950 | 8 |

## The run that the report quotes

```
DAV:   2    -0.681897162765E+03    0.58060E-01   -0.20800E-01  1088   0.222E+00    0.109E+00
DAV:   3    -0.681878181065E+03    0.18982E-01   -0.68918E-02  1032   0.718E-01    0.548E-01
DAV:   4    -0.681890770988E+03   -0.12590E-01   -0.12002E-01  1016   0.164E+00    0.901E-01
DAV:   5    -0.681875271390E+03    0.15500E-01   -0.64858E-02  1008   0.112E+00    0.377E-02
DAV:   6    -0.681875337069E+03   -0.65679E-04   -0.96133E-04   992   0.117E-01    0.380E-02
DAV:   7    -0.681875328611E+03    0.84578E-05   -0.37142E-05   992   0.339E-02    0.107E-02
DAV:   8    -0.681875329078E+03   -0.46649E-06   -0.28204E-06   584   0.976E-03
   1 F= -.68187533E+03 E0= -.68187533E+03  d E =-.408246E-12
```

```
  FREE ENERGIE OF THE ION-ELECTRON SYSTEM (eV)
  ---------------------------------------------------
  free  energy   TOTEN  =      -681.87532908 eV

  energy  without entropy=     -681.87532908  energy(sigma->0) =     -681.87532908
 POSITION                                       TOTAL-FORCE (eV/Angst)
 -----------------------------------------------------------------------------------
     -8.28342      0.90629      6.05797         0.002809      0.000546      0.002461
      0.90629      0.90629      3.02898         0.002240      0.004373     -0.001258
      0.90629      0.90629      6.05797         0.000832      0.000750     -0.000844
      0.90629      0.90629      9.08695         0.000618     -0.001823     -0.000469
     -3.68856      0.90629      6.05797        -0.001743      0.000353      0.000126
     -3.68856      0.90629      9.08695        -0.002541     -0.000402     -0.000772
      5.50114      0.90629      6.05797        -0.003092     -0.003104     -0.000491
     -3.68856      0.90629      3.02898        -0.002013     -0.001979      0.001049
      0.90629      5.50114     12.11594         0.017999      0.002669      0.013996
     -8.28342      5.50114      9.08695         0.037826      0.022931      0.047518
      0.90629      5.50114      6.05797        -0.000107     -0.000982     -0.005366
      0.90629      5.50114      9.08695         0.001169      0.000345     -0.001961
     -3.68856      5.50114      6.05797        -0.002207     -0.001173      0.001249
     -3.68856      5.50114      9.08695        -0.004724     -0.001407     -0.002550
     -3.68856      5.50114     12.11594        -0.008103     -0.000154     -0.003213
      5.50114      5.50114      9.08695        -0.004268     -0.000740      0.004408
     -7.79857      3.20372      7.57246         0.043967     -0.030673      0.011985
      1.39114      3.20372      4.54348        -0.000916      0.004748     -0.008150
      1.39114      3.20372      7.57246         0.000700     -0.000588     -0.002101
      1.39114      3.20372     10.60145         0.006570     -0.002790      0.000678
     -3.20372      3.20372      7.57246        -0.001505      0.000204     -0.000958
     -3.20372      3.20372     10.60145        -0.005043     -0.001306     -0.004947
      5.98599      3.20372      7.57246        -0.006289     -0.004312      0.003958
     -3.20372      3.20372      4.54348         0.000760     -0.000603      0.001908
      1.39114      7.79857     13.63043         0.003106     -0.006401      0.003995
     -7.79857      7.79857     10.60145         0.001024     -0.005485     -0.003118
      1.39114      7.79857      7.57246         0.000748     -0.000115     -0.000937
      1.39114      7.79857     10.60145         0.001739      0.000351      0.000044
     -3.20372      7.79857      7.57246        -0.000370     -0.001342     -0.000324
     -3.20372      7.79857     10.60145        -0.001818      0.001403     -0.001602
     -3.20372      7.79857     13.63043        -0.004149      0.004640      0.000504
      5.98599      7.79857     10.60145         0.000474     -0.000938      0.001309
     -5.50114      3.68856      6.05797        -0.002977      0.000416      0.004419
     -5.50114      3.68856      9.08695        -0.006908      0.001017     -0.003228
      3.68856      3.68856      6.05797        -0.003503     -0.000240     -0.002527
      3.68856      3.68856      9.08695        -0.000955     -0.000011      0.001233
     -0.90629      3.68856      6.05797         0.002372      0.001491     -0.001912
     -0.90629      3.68856      9.08695         0.001106      0.000191     -0.005395
     -0.90629      3.68856     12.11594         0.036079      0.020384      0.041907
     -0.90629      3.68856      3.02898         0.019601      0.004200      0.013388
      3.68856      8.28342     12.11594        -0.000791     -0.000850      0.001042
     -5.50114      8.28342      9.08695        -0.001865     -0.001948     -0.000502
     -5.50114      8.28342     12.11594        -0.001299      0.000733     -0.000765
      3.68856      8.28342      9.08695        -0.000520      0.001482      0.000130
     -0.90629      8.28342      6.05797         0.001830     -0.000688     -0.000437
     -0.90629      8.28342      9.08695         0.002033      0.001886     -0.000843
     -0.90629      8.28342     12.11594         0.003451      0.005557     -0.001278
     -0.90629      8.28342     15.14492         0.004012      0.001709      0.002458
     -5.98599      1.39114      7.57246        -0.005322      0.005784      0.000508
      3.20372      1.39114      4.54348        -0.003056      0.002580     -0.001620
      3.20372      1.39114      7.57246        -0.001603     -0.000134     -0.000313
      3.20372      1.39114     10.60145        -0.000710      0.000264      0.001312
     -1.39114      1.39114      7.57246        -0.000516      0.001092     -0.000952
     -1.39114      1.39114     10.60145        -0.000233     -0.004300     -0.003126
      7.79857      1.39114      7.57246         0.001805     -0.005224      0.003977
     -1.39114      1.39114      4.54348         0.000475      0.001482      0.000089
      3.20372      5.98599     13.63043        -0.007576     -0.003203      0.004018
     -5.98599      5.98599     10.60145        -0.006227     -0.000154     -0.004940
      3.20372      5.98599      7.57246        -0.002732      0.001381     -0.000942
      3.20372      5.98599     10.60145        -0.000390      0.000578      0.001874
     -1.39114      5.98599      7.57246        -0.000542      0.000567     -0.002093
     -1.39114      5.98599     10.60145        -0.002186      0.005882     -0.008094
     -1.39114      5.98599     13.63043         0.040606     -0.026655      0.012370
      7.79857      5.98599     10.60145         0.005302     -0.001557      0.000751
      0.01670      4.59485     13.64144        -0.197577      0.022220     -0.170948
      0.00000      4.59485      4.54348        -0.018283     -0.005481      0.028270
     -0.00000      4.59485      7.57246        -0.001977     -0.000925      0.005691
      0.00000      4.59485     10.60145        -0.017919     -0.005470      0.028170
     -4.59485      4.59485      7.57246         0.010530     -0.000417     -0.000890
     -4.59485      4.59485     10.60145         0.011244     -0.000358      0.007570
      4.59485      4.59485      7.57246         0.010454     -0.000391     -0.000842
      4.59485      4.59485     10.60145         0.002309      0.001235     -0.005967
      0.00000      0.00000      7.57246        -0.005429     -0.000419     -0.000861
     -0.00000      0.00000     10.60145        -0.005268      0.004913     -0.000411
      0.00000      0.00000      1.51449        -0.005422     -0.000372     -0.000872
     -0.00000      0.00000      4.54348        -0.003673     -0.004022      0.002016
      4.59485      0.00000      7.57246         0.003135      0.003183     -0.000725
     -4.59485      0.00000      4.54348         0.003238     -0.000032      0.000171
     -4.59485      0.00000      7.57246         0.004897     -0.004038      0.000303
      4.59485      0.00000      4.54348         0.003245     -0.000044      0.000164
     -6.89228      2.29743      6.05797         0.001705     -0.007359     -0.015220
      2.29743      2.29743      3.02898         0.011501     -0.017225      0.010176
      2.29743      2.29743      6.05797         0.003101     -0.001756      0.005197
      2.29743      2.29743      9.08695        -0.000361      0.001712      0.000504
     -2.29743      2.29743      6.05797        -0.000157     -0.001579      0.000198
     -2.29743      2.29743      9.08695         0.002947      0.001507      0.005448
      6.89228      2.29743      6.05797         0.015003      0.020477      0.004805
     -2.29743      2.29743      3.02898        -0.001654      0.003861     -0.009853
      2.29743      6.89228     12.11594        -0.001871      0.003780     -0.009922
     -6.89228      6.89228      9.08695         0.015020      0.020714      0.004904
      2.29743      6.89228      6.05797         0.002914      0.001540      0.005449
      2.29743      6.89228      9.08695        -0.000188     -0.001577      0.000233
     -2.29743      6.89228      6.05797        -0.000323      0.001717      0.000467
     -2.29743      6.89228      9.08695         0.003113     -0.001720      0.005169
     -2.29743      6.89228     12.11594         0.011469     -0.016979      0.010212
      6.89228      6.89228      9.08695         0.001824     -0.007402     -0.015240
 -----------------------------------------------------------------------------------
    total drift:                                0.000290      0.001410      0.002042
```

## Frequencies at the wave vectors that the supercell holds, in THz

(0.000, 0.500, 0.500): 3.48 3.48 4.51 4.51 6.05 6.05 6.76 6.76 9.30 9.30 13.07 13.07 14.03 14.03 15.22 15.22 15.25 15.25

(0.500, 0.500, 0.500): 3.57 3.57 5.89 5.89 8.18 8.18 8.73 8.73 9.97 9.97 12.47 12.47 13.43 13.43 13.73 13.73 15.73 15.73

(−0.250, 0.250, 0.250): 3.88 4.48 4.53 6.42 6.99 7.25 7.64 9.20 9.40 10.59 10.83 12.29 12.35 13.88 13.97 15.08 15.46 17.37

(0.000, 0.500, 0.000): 4.17 4.17 4.27 4.27 6.74 6.74 8.25 8.25 9.38 9.38 10.96 10.96 13.08 13.08 14.11 14.11 17.98 17.98

(0.500, 0.500, 0.000): 4.98 4.98 6.14 6.14 7.26 7.26 7.82 7.82 10.35 10.35 12.12 12.12 12.98 12.98 14.92 14.92 15.87 15.87

(0.500, 0.000, 0.000): 6.11 6.11 6.52 6.52 6.93 6.93 7.67 7.67 10.97 10.97 12.21 12.21 13.24 13.24 13.63 13.63 16.20 16.20

Further known sources of error: the phonons' missing dipole–dipole term.
